# More states and competing phases in DFT: MnSnOF6

DFT here is VASP in r²SCAN+rVV10.

MnF4, as DFT relaxed it:
I41/a (origin choice 1); a 12.601, b 12.601, c 5.750, α 90.0, β 90.0, γ 90.0
Mn 16f 0.879 0.628 0.393
F 16f 0.025 0.630 0.354
F 16f 0.732 0.129 0.854
F 16f 0.385 0.028 0.089
F 16f 0.885 0.727 0.594
Mn has 6 F at 1.70–1.93 Å.

The relaxation of MnF4 on the coarser k-mesh, printed by the script:
step   energy/eV  volume/Å³  force/(eV/Å)  pressure/GPa  cycles
   1  -322.58183     470.39        0.3449        -1.851      21
   2  -322.60749    464.768          0.34        -1.591      11
   3  -322.64006      459.4        0.2065        -0.814      10
   4  -322.65301    456.526        0.0216        -0.001      12

VASP's OSZICAR for MnF4, on the final 5×3×3 k-mesh:
       N       E                     dE             d eps       ncg     rms          rms(c)
DAV:   1     0.112120049640E+05    0.11212E+05   -0.15806E+05 22432   0.260E+03
DAV:   2     0.243070232184E+04   -0.87813E+04   -0.81794E+04 24584   0.125E+03
DAV:   3     0.490850003801E+02   -0.23816E+04   -0.21835E+04 34240   0.788E+02
DAV:   4    -0.447889211122E+03   -0.49697E+03   -0.44014E+03 36024   0.430E+02
DAV:   5    -0.533257265844E+03   -0.85368E+02   -0.78741E+02 33992   0.263E+02
DAV:   6    -0.547246353986E+03   -0.13989E+02   -0.13700E+02 36536   0.864E+01    0.609E+01
DAV:   7    -0.337516360645E+03    0.20973E+03   -0.13216E+02 33928   0.141E+02    0.299E+01
DAV:   8    -0.326293423592E+03    0.11223E+02   -0.10268E+02 36304   0.143E+02    0.265E+01
DAV:   9    -0.323810811212E+03    0.24826E+01   -0.21313E+01 36160   0.126E+02    0.108E+01
DAV:  10    -0.322534260107E+03    0.12766E+01   -0.23791E+00 37328   0.191E+01    0.626E+00
DAV:  11    -0.322788433054E+03   -0.25417E+00   -0.20827E+00 36584   0.225E+01    0.544E+00
DAV:  12    -0.322646429652E+03    0.14200E+00   -0.78084E-01 30104   0.227E+01    0.115E+00
DAV:  13    -0.322644178364E+03    0.22513E-02   -0.13441E-01 36560   0.423E+00    0.510E-01
DAV:  14    -0.322651044438E+03   -0.68661E-02   -0.20258E-02 30928   0.180E+00    0.228E-01
DAV:  15    -0.322653362831E+03   -0.23184E-02   -0.51699E-03 35568   0.139E+00    0.395E-01
DAV:  16    -0.322651796560E+03    0.15663E-02   -0.21110E-03 34888   0.851E-01    0.155E-01
DAV:  17    -0.322651534947E+03    0.26161E-03   -0.11938E-03 32464   0.612E-01    0.261E-02
DAV:  18    -0.322651545077E+03   -0.10130E-04   -0.14982E-04 22816   0.127E-01    0.177E-02
DAV:  19    -0.322651534589E+03    0.10488E-04   -0.12973E-05 13536   0.458E-02
   1 F= -.32265153E+03 E0= -.32265153E+03  d E =-.108859E-20  mag=    24.0000

Mn2F5, as DFT relaxed it:
P-1; a 5.234, b 5.401, c 7.421, α 108.1, β 97.6, γ 108.8
Mn 1a 0.000 0.000 0.000
Mn 1g 0.000 0.500 0.500
Mn 2i 0.536 0.765 0.233
F 2i 0.878 0.113 0.261
F 2i 0.286 0.357 0.038
F 2i 0.323 0.706 0.436
F 2i 0.277 0.907 0.120
F 2i 0.790 0.621 0.349
Mn has 6 F at 1.87–2.33 Å.

The relaxation of Mn2F5 on the coarser k-mesh, printed by the script:
step   energy/eV  volume/Å³  force/(eV/Å)  pressure/GPa  cycles
   1  -132.76287    184.229        0.3386        -0.426      20
   2  -132.79438    180.564        0.1702         0.892      12
   3  -132.71711    186.814        0.5442        -0.605      16
   4  -132.80714    182.537        0.0648        -0.141      15
   5     -132.81    182.024        0.0134         0.649      11
   6  -132.80966    182.837        0.0178        -0.088      14
   7  -132.81022    182.418        0.0064         0.176      12

VASP's OSZICAR for Mn2F5, on the final 5×5×4 k-mesh:
       N       E                     dE             d eps       ncg     rms          rms(c)
DAV:   1     0.373027629639E+04    0.37303E+04   -0.64677E+04 22235   0.263E+03
DAV:   2     0.668117921570E+03   -0.30622E+04   -0.29216E+04 23289   0.120E+03
DAV:   3    -0.563649237320E+02   -0.72448E+03   -0.66673E+03 32762   0.727E+02
DAV:   4    -0.183309373581E+03   -0.12694E+03   -0.11614E+03 34080   0.329E+02
DAV:   5    -0.198127884902E+03   -0.14819E+02   -0.14186E+02 33984   0.118E+02
DAV:   6    -0.200015303744E+03   -0.18874E+01   -0.18090E+01 34112   0.411E+01    0.297E+01
DAV:   7    -0.135804981899E+03    0.64210E+02   -0.62198E+01 30576   0.120E+02    0.180E+01
DAV:   8    -0.133084072889E+03    0.27209E+01   -0.16689E+01 33320   0.494E+01    0.104E+01
DAV:   9    -0.132829976072E+03    0.25410E+00   -0.30697E+00 33889   0.315E+01    0.621E+00
DAV:  10    -0.132805976905E+03    0.23999E-01   -0.54127E-01 32896   0.101E+01    0.417E+00
DAV:  11    -0.132788520799E+03    0.17456E-01   -0.76896E-01 26080   0.133E+01    0.130E+00
DAV:  12    -0.132806719077E+03   -0.18198E-01   -0.12816E-01 33608   0.585E+00    0.713E-01
DAV:  13    -0.132809697032E+03   -0.29780E-02   -0.13309E-02 34192   0.215E+00    0.425E-01
DAV:  14    -0.132811245438E+03   -0.15484E-02   -0.67635E-03 31432   0.211E+00    0.191E-01
DAV:  15    -0.132811718030E+03   -0.47259E-03   -0.99340E-04 34456   0.507E-01    0.124E-01
DAV:  16    -0.132811770713E+03   -0.52683E-04   -0.33403E-04 31464   0.389E-01    0.513E-02
DAV:  17    -0.132811758754E+03    0.11958E-04   -0.89472E-05 30310   0.132E-01    0.222E-02
DAV:  18    -0.132811787180E+03   -0.28426E-04   -0.46263E-05 26624   0.922E-02    0.640E-03
DAV:  19    -0.132811794474E+03   -0.72943E-05   -0.22964E-06 13240   0.390E-02    0.485E-03
DAV:  20    -0.132811792653E+03    0.18218E-05   -0.22305E-06 12664   0.315E-02
   1 F= -.13281179E+03 E0= -.13281179E+03  d E =-.554320E-06  mag=    18.0000

MnOF, as DFT relaxed it:
Cmmm; a 6.137, b 7.188, c 2.981, α 90.0, β 90.0, γ 90.0
Mn 2b 0.500 0.000 0.000
Mn 2d 0.000 0.000 0.500
O 4h 0.698 0.000 0.500
F 4i 0.500 0.689 0.000
Mn has 4 or 6 O/F at 1.86–2.02 Å.

The relaxation of MnOF on the coarser k-mesh, printed by the script:
step  energy/eV  volume/Å³  force/(eV/Å)  pressure/GPa  cycles
   1  -64.06845     66.311        0.0814        -0.469      19
   2  -64.07469     65.707        0.0222         0.106      14
   3  -64.07464     65.692        0.0033         0.245      10
   4  -64.07441     65.795        0.0214        -0.315      14
   5  -64.07458     65.743        0.0023          -0.1      11

VASP's OSZICAR for MnOF, on the final 11×7×7 k-mesh:
       N       E                     dE             d eps       ncg     rms          rms(c)
DAV:   1     0.908034198844E+03    0.90803E+03   -0.35409E+04 28388   0.238E+03
DAV:   2     0.540742952645E+00   -0.90749E+03   -0.83801E+03 26620   0.105E+03
DAV:   3    -0.947693651245E+02   -0.95310E+02   -0.88696E+02 33080   0.369E+02
DAV:   4    -0.985539794650E+02   -0.37846E+01   -0.36707E+01 33400   0.816E+01
DAV:   5    -0.986441292383E+02   -0.90150E-01   -0.89208E-01 29600   0.100E+01
DAV:   6    -0.986508476425E+02   -0.67184E-02   -0.67036E-02 32848   0.311E+00    0.252E+01
DAV:   7    -0.656964322818E+02    0.32954E+02   -0.23788E+01 27912   0.125E+02    0.122E+01
DAV:   8    -0.640003729405E+02    0.16961E+01   -0.81707E+00 32576   0.741E+01    0.603E+00
DAV:   9    -0.641050445673E+02   -0.10467E+00   -0.53249E-01 31736   0.204E+01    0.386E+00
DAV:  10    -0.640421126701E+02    0.62932E-01   -0.41632E-01 30368   0.110E+01    0.201E+00
DAV:  11    -0.640731228028E+02   -0.31010E-01   -0.52363E-02 31656   0.702E+00    0.746E-01
DAV:  12    -0.640762078941E+02   -0.30851E-02   -0.12337E-02 32640   0.286E+00    0.287E-01
DAV:  13    -0.640766385108E+02   -0.43062E-03   -0.12790E-03 30120   0.106E+00    0.177E-01
DAV:  14    -0.640772682451E+02   -0.62973E-03   -0.85417E-04 32152   0.678E-01    0.104E-01
DAV:  15    -0.640774398859E+02   -0.17164E-03   -0.18887E-04 29568   0.337E-01    0.531E-02
DAV:  16    -0.640774297744E+02    0.10111E-04   -0.11304E-04 31104   0.150E-01    0.116E-02
DAV:  17    -0.640774330877E+02   -0.33133E-05   -0.32052E-06 16336   0.488E-02    0.631E-03
DAV:  18    -0.640774334679E+02   -0.38020E-06   -0.24981E-06 13320   0.398E-02
   1 F= -.64077433E+02 E0= -.64075792E+02  d E =-.328235E-02  mag=     8.0000

Mn2O3F, as DFT relaxed it:
Imma; a 5.880, b 6.216, c 6.466, α 90.0, β 90.0, γ 90.0
Mn 4e 0.500 0.250 0.224
Mn 4d 0.250 0.250 0.750
O 4e 0.500 0.250 0.937
O 8g 0.750 0.443 0.250
F 4e 0.500 0.750 0.475
Mn has 6 O/F at 1.86–2.07 Å.

The relaxation of Mn2O3F on the coarser k-mesh, printed by the script:
step   energy/eV  volume/Å³  force/(eV/Å)  pressure/GPa  cycles
   1  -131.50084    117.787        0.0917         0.454      21
   2  -131.50415    118.015        0.0194         0.236      11
   3  -131.50351    118.165        0.0026         -0.06      13

VASP's OSZICAR for Mn2O3F, on the final 5×5×6 k-mesh:
       N       E                     dE             d eps       ncg     rms          rms(c)
DAV:   1     0.315499950626E+04    0.31550E+04   -0.56724E+04 29881   0.296E+03
DAV:   2     0.463477790087E+03   -0.26915E+04   -0.25577E+04 29612   0.126E+03
DAV:   3    -0.103677373491E+03   -0.56716E+03   -0.51934E+03 41993   0.733E+02
DAV:   4    -0.195956377222E+03   -0.92279E+02   -0.83231E+02 43753   0.304E+02
DAV:   5    -0.206801140891E+03   -0.10845E+02   -0.10368E+02 43184   0.113E+02
DAV:   6    -0.208120613328E+03   -0.13195E+01   -0.12737E+01 43912   0.334E+01    0.402E+01
DAV:   7    -0.135248938122E+03    0.72872E+02   -0.62068E+01 37248   0.166E+02    0.178E+01
DAV:   8    -0.132112042957E+03    0.31369E+01   -0.42788E+01 41728   0.127E+02    0.135E+01
DAV:   9    -0.132051868321E+03    0.60175E-01   -0.83069E+00 41872   0.105E+02    0.715E+00
DAV:  10    -0.131534507804E+03    0.51736E+00   -0.73237E-01 43560   0.220E+01    0.472E+00
DAV:  11    -0.131545474343E+03   -0.10967E-01   -0.13739E+00 40752   0.296E+01    0.373E+00
DAV:  12    -0.131527106455E+03    0.18368E-01   -0.67780E-01 38160   0.329E+01    0.142E+00
DAV:  13    -0.131499561084E+03    0.27545E-01   -0.85529E-02 40088   0.106E+01    0.316E-01
DAV:  14    -0.131504476604E+03   -0.49155E-02   -0.12844E-02 42536   0.285E+00    0.387E-01
DAV:  15    -0.131503692581E+03    0.78402E-03   -0.31207E-03 42208   0.193E+00    0.106E-01
DAV:  16    -0.131503952416E+03   -0.25983E-03   -0.10236E-03 42784   0.356E-01    0.633E-02
DAV:  17    -0.131503957698E+03   -0.52821E-05   -0.22687E-04 39304   0.221E-01    0.243E-02
DAV:  18    -0.131503996020E+03   -0.38322E-04   -0.11000E-04 34352   0.155E-01    0.379E-02
DAV:  19    -0.131503976499E+03    0.19521E-04   -0.27793E-05 27280   0.138E-01    0.119E-02
DAV:  20    -0.131503978276E+03   -0.17774E-05   -0.95852E-06 18456   0.727E-02
   1 F= -.13150398E+03 E0= -.13150397E+03  d E =-.134912E-04  mag=    14.0000

MnF3, as DFT relaxed it:
C2/c; a 8.908, b 5.091, c 5.373, α 90.0, β 124.2, γ 90.0
Mn 4d 0.250 0.250 0.500
F 4e 0.000 0.650 0.750
F 8f 0.201 0.043 0.755
Mn has 6 F at 1.87–1.96 Å.

The relaxation of MnF3 on the coarser k-mesh, printed by the script:
step  energy/eV  volume/Å³  force/(eV/Å)  pressure/GPa  cycles
   1   -71.8471    109.342        0.0264        -1.186      21
   2  -71.85827    107.169        0.0337        -0.447      14
   3  -71.87564    103.162        0.0989        -0.623      15
   4   -71.8787    103.193        0.0645         0.586      14
   5  -71.88763    102.709        0.0421         0.166      15
   6  -71.89044    100.751        0.0552        -0.621      16
   7  -71.89199    100.645        0.0103         0.047      15
   8  -71.89225    100.751        0.0073         0.029      14

VASP's OSZICAR for MnF3, on the final 8×8×8 k-mesh:
       N       E                     dE             d eps       ncg     rms          rms(c)
DAV:   1     0.138073794184E+04    0.13807E+04   -0.43695E+04 46069   0.246E+03
DAV:   2     0.923491000810E+02   -0.12884E+04   -0.12068E+04 47154   0.121E+03
DAV:   3    -0.101098135855E+03   -0.19345E+03   -0.18076E+03 57973   0.456E+02
DAV:   4    -0.112305786700E+03   -0.11208E+02   -0.10816E+02 58223   0.122E+02
DAV:   5    -0.112732571073E+03   -0.42678E+00   -0.41606E+00 55384   0.200E+01
DAV:   6    -0.112762940748E+03   -0.30370E-01   -0.30075E-01 57568   0.547E+00    0.232E+01
DAV:   7    -0.745575987395E+02    0.38205E+02   -0.29384E+01 47920   0.114E+02    0.124E+01
DAV:   8    -0.718637233541E+02    0.26939E+01   -0.13370E+01 56776   0.786E+01    0.593E+00
DAV:   9    -0.719434950886E+02   -0.79772E-01   -0.51576E-01 54231   0.981E+00    0.423E+00
DAV:  10    -0.718446140508E+02    0.98881E-01   -0.66065E-01 48016   0.119E+01    0.171E+00
DAV:  11    -0.718802075607E+02   -0.35594E-01   -0.52731E-02 50168   0.505E+00    0.580E-01
DAV:  12    -0.718834108716E+02   -0.32033E-02   -0.99143E-03 54248   0.260E+00    0.272E-01
DAV:  13    -0.718852936581E+02   -0.18828E-02   -0.32824E-03 53752   0.133E+00    0.948E-02
DAV:  14    -0.718856652725E+02   -0.37161E-03   -0.38250E-04 52424   0.824E-01    0.869E-02
DAV:  15    -0.718856957163E+02   -0.30444E-04   -0.18099E-04 56648   0.261E-01    0.394E-02
DAV:  16    -0.718857107417E+02   -0.15025E-04   -0.49023E-05 52208   0.136E-01    0.176E-02
DAV:  17    -0.718857048438E+02    0.58979E-05   -0.35677E-06 27632   0.654E-02    0.970E-03
DAV:  18    -0.718857234844E+02   -0.18641E-04   -0.46082E-06 26112   0.718E-02    0.375E-03
DAV:  19    -0.718857279749E+02   -0.44905E-05   -0.10381E-06 21640   0.395E-02    0.211E-03
DAV:  20    -0.718857269123E+02    0.10626E-05   -0.12353E-06 22520   0.280E-02
   1 F= -.71885727E+02 E0= -.71884528E+02  d E =-.239870E-02  mag=     8.0000

MnO2, as DFT relaxed it:
Pnnm; a 4.321, b 4.447, c 2.858, α 90.0, β 90.0, γ 90.0
Mn 2a 0.000 0.000 0.000
O 4g 0.787 0.178 0.500
Mn has 6 O at 1.87–1.89 Å.

The relaxation of MnO2 on the coarser k-mesh, printed by the script:
step  energy/eV  volume/Å³  force/(eV/Å)  pressure/GPa  cycles
   1   -67.5598     55.299        0.0757        -1.594      18
   2  -67.56255     54.883        0.0032         0.162      11
   3  -67.56262     54.907        0.0017        -0.009      12

VASP's OSZICAR for MnO2, on the final 8×5×5 k-mesh:
       N       E                     dE             d eps       ncg     rms          rms(c)
DAV:   1     0.622749774495E+03    0.62275E+03   -0.35159E+04 12992   0.225E+03
DAV:   2    -0.771663709594E+02   -0.69992E+03   -0.65384E+03 13696   0.839E+02
DAV:   3    -0.109125435384E+03   -0.31959E+02   -0.31671E+02 14384   0.183E+02
DAV:   4    -0.109699461624E+03   -0.57403E+00   -0.57371E+00 11904   0.255E+01
DAV:   5    -0.109747635386E+03   -0.48174E-01   -0.48169E-01 13888   0.726E+00
DAV:   6    -0.109749088749E+03   -0.14534E-02   -0.14533E-02 13504   0.137E+00    0.328E+01
DAV:   7    -0.694841016183E+02    0.40265E+02   -0.25998E+01 11760   0.138E+02    0.129E+01
DAV:   8    -0.681355151820E+02    0.13486E+01   -0.23008E+01 17104   0.102E+02    0.104E+01
DAV:   9    -0.679385824138E+02    0.19693E+00   -0.10264E+01 13952   0.808E+01    0.542E+00
DAV:  10    -0.675041170531E+02    0.43447E+00   -0.16571E+00 16784   0.268E+01    0.197E+00
DAV:  11    -0.676005203330E+02   -0.96403E-01   -0.33333E-01 15200   0.780E+00    0.219E+00
DAV:  12    -0.675638029535E+02    0.36717E-01   -0.18769E-01 15472   0.115E+01    0.367E-01
DAV:  13    -0.675632481666E+02    0.55479E-03   -0.25981E-02 17120   0.255E+00    0.354E-01
DAV:  14    -0.675633409771E+02   -0.92810E-04   -0.36771E-03 13968   0.163E+00    0.115E-01
DAV:  15    -0.675632297936E+02    0.11118E-03   -0.55093E-04 17120   0.274E-01    0.486E-02
DAV:  16    -0.675631964183E+02    0.33375E-04   -0.64730E-05 15968   0.118E-01    0.132E-02
DAV:  17    -0.675631969713E+02   -0.55291E-06   -0.11965E-05  9984   0.685E-02
   1 F= -.67563197E+02 E0= -.67563197E+02  d E =-.312720E-12  mag=     5.9999

SnF4, as DFT relaxed it:
I4/mmm; a 4.067, b 4.067, c 7.699, α 90.0, β 90.0, γ 90.0
Sn 2a 0.000 0.000 0.000
F 4e 0.000 0.000 0.755
F 4c 0.500 0.000 0.000
Sn has 6 F at 1.89–2.03 Å.

The relaxation of SnF4 on the coarser k-mesh, printed by the script:
step  energy/eV  volume/Å³  force/(eV/Å)  pressure/GPa  cycles
   1  -48.77392      69.82        0.0803        -1.944       8
   2  -48.79527     68.429        0.0442        -1.479      11
   3  -48.82837     65.892        0.0393        -0.676      11
   4    -48.841     63.399        0.1146          0.47      10
   5   -48.8415      63.66        0.0203          0.11       8

VASP's OSZICAR for SnF4, on the final 7×7×6 k-mesh:
       N       E                     dE             d eps       ncg     rms          rms(c)
DAV:   1    -0.488436211012E+02   -0.48844E+02   -0.11081E+00  9792   0.336E+01    0.158E+00
DAV:   2    -0.488415600262E+02    0.20611E-02   -0.69490E-02 10496   0.425E+00    0.113E+00
DAV:   3    -0.488412252901E+02    0.33474E-03   -0.71891E-03 10520   0.201E+00    0.453E-01
DAV:   4    -0.488414533693E+02   -0.22808E-03   -0.14096E-03 11764   0.754E-01    0.105E-01
DAV:   5    -0.488414528737E+02    0.49556E-06   -0.11507E-04 11612   0.249E-01    0.279E-02
DAV:   6    -0.488414437424E+02    0.91313E-05   -0.22524E-05 11880   0.119E-01    0.137E-02
DAV:   7    -0.488414429749E+02    0.76753E-06   -0.32001E-06  7116   0.374E-02
   1 F= -.48841443E+02 E0= -.48841443E+02  d E =-.850782E-18

SnO2, as DFT relaxed it:
P42/mnm; a 4.747, b 4.747, c 3.201, α 90.0, β 90.0, γ 90.0
Sn 2a 0.500 0.500 0.500
O 4f 0.194 0.806 0.500
Sn has 6 O at 2.05–2.06 Å.

The relaxation of SnO2 on the coarser k-mesh, printed by the script:
step  energy/eV  volume/Å³  force/(eV/Å)  pressure/GPa  cycles
   1  -83.33598     72.544         0.046        -0.988       8
   2  -83.33777      72.13        0.0026         0.104       9

VASP's OSZICAR for SnO2, on the final 7×5×5 k-mesh:
       N       E                     dE             d eps       ncg     rms          rms(c)
DAV:   1    -0.833416118059E+02   -0.83342E+02   -0.18759E+00  4016   0.265E+01    0.229E+00
DAV:   2    -0.833385747914E+02    0.30370E-02   -0.94880E-02  3664   0.938E+00    0.171E+00
DAV:   3    -0.833402067384E+02   -0.16319E-02   -0.10046E-02  3616   0.102E+00    0.632E-01
DAV:   4    -0.833404469196E+02   -0.24018E-03   -0.78752E-04  3856   0.850E-01    0.641E-02
DAV:   5    -0.833404718799E+02   -0.24960E-04   -0.13514E-04  3952   0.106E-01    0.181E-02
DAV:   6    -0.833404690404E+02    0.28395E-05   -0.40180E-06  3328   0.112E-01    0.559E-03
DAV:   7    -0.833404681972E+02    0.84314E-06   -0.52043E-07  2208   0.148E-02
   1 F= -.83340468E+02 E0= -.83340468E+02  d E =-.139592E-38
